# Charges and bonding: In2Ni3Si3, polymorph S5

Calculated with VASP (r²SCAN+rVV10 and r²SCAN).

The nominal charges in In2Ni3Si3 are In +3, Ni +2 and Si -4.

Charges and bonding of In2Ni3Si3 in polymorph S5
Structure: S5 (C2/m), 16 atoms
Method: Bader basins of the density in r²SCAN with rVV10, by critic2

Bader charges (e) and basin volumes (Å³), as each element's mean (± is the change with lighter settings, and at least 0.01)
In: +0.19 ± 0.01, nominal charge +3, volume 22.6, sites from +0.10 to +0.27
Si: +0.37 ± 0.03, nominal charge -4, volume 13.0, sites from +0.11 to +0.54
Ni: -0.50 ± 0.03, nominal charge +2, volume 12.0, sites from -0.57 to -0.36
Nominal charges are assumed with the formula, for every polymorph alike, and need not be this structure's oxidation states

Hirshfeld charges (e), as each element's mean
In +0.08, Si +0.05, Ni -0.11

Least density on the line between neighbours (e/Å³), as a mean, with their mean distance and the ELF there
Si–Ni: 0.44 at 2.38 Å, ELF 0.55
Si–Si: 0.38 at 2.59 Å, ELF 0.69
Ni–Ni: 0.34 at 2.50 Å, ELF 0.25
In–Si: 0.26 at 2.87 Å, ELF 0.44
In–Ni: 0.23 at 2.82 Å, ELF 0.25
In–In: 0.19 at 3.13 Å, ELF 0.36
Only the outer shell of Si counts in this ELF, which raises it beside that element even where a bond is ionic. A high value there doesn't show covalent bonding.

Range of the smooth density's electrostatic energy at the nuclei, among each element's sites (eV; not core levels: no exchange, correlation or one-centre terms)
In 0.00, Si 0.18, Ni 0.41

Wall time and hardware
Rough PBE steps, only to start the orbitals (for the charges), in VASP at 600 eV, 16 atoms of S5 (C2/m), 85 k-points, 107 bands: 378 s on 16 CPU cores (AMD EPYC)
r²SCAN+rVV10, self-consistent (for the charges), in VASP at 600 eV, 16 atoms of S5 (C2/m), 85 k-points, 107 bands: 536 s on 16 CPU cores (AMD EPYC)
r²SCAN+rVV10, ELF of converged orbitals (for the charges), in VASP at 600 eV, 16 atoms of S5 (C2/m), 85 k-points, 108 bands: 10 s on 16 CPU cores (AMD EPYC)
Rough PBE steps, only to start the orbitals (for the charges' error bars), in VASP at 500 eV, 16 atoms of S5 (C2/m), 29 k-points, 107 bands: 114 s on 16 CPU cores (AMD EPYC)
r²SCAN, self-consistent (for the charges' error bars), in VASP at 500 eV, 16 atoms of S5 (C2/m), 29 k-points, 107 bands: 218 s on 16 CPU cores (AMD EPYC)
Bader basins in critic2, 16 atoms of S5 (C2/m), grid 64×80×240: 3.0 s with 16 CPU threads (AMD EPYC)
Hirshfeld charges in critic2, 16 atoms of S5 (C2/m), grid 64×80×240: 10.6 s with 16 CPU threads (AMD EPYC)
